# Tests for magnetic moments: Ti6Sn2PbBr36

The nominal charges in Ti6Sn2PbBr36 are Ti +4, Sn +4, Pb +4 and Br -1.

Our DFT code, spin-polarised r²SCAN, polymorph F3 (state F3-1), seeded moments: parallel (some lines and columns)
Crystal: 45 atoms, lattice volume = 1579.200 Å³
Starting moments: Σ|m| = 45 μB on 45 of 45 sites
SCF iter   1: F=-139317.235416 eV  dr2=3.35e2  M=12.203 μB ∫|m|=13.525 μB
SCF iter   2: F=-139602.641004 eV  dr2=2.88e1  M=0.000 μB ∫|m|=2.623 μB
SCF iter  11: F=-139618.413971 eV  dr2=2.41e-4  M=0.000 μB ∫|m|=0.031 μB
SCF iter  20: F=-139618.414053 eV  dr2=9.10e-11  M=0.000 μB ∫|m|=0.000 μB
SCF converged after 20 iterations
Magnetization: 0.0000 μB (183.0000 up, 183.0000 down)
Absolute magnetization: 0.0001 μB (∫|ρ↑−ρ↓|, with the PAW one-centre terms)
E sigma→0 (E₀):  -139618.414053 eV

Our DFT code, spin-polarised r²SCAN, polymorph F3 (state F3-1), seeded moments: opposed 1 (some lines and columns)
Crystal: 45 atoms, lattice volume = 1579.200 Å³
Starting moments: Σ|m| = 45 μB on 45 of 45 sites
SCF iter   1: F=-139439.158041 eV  dr2=2.08e2  M=2.456 μB ∫|m|=14.700 μB
SCF iter   2: F=-139609.232264 eV  dr2=1.87e1  M=0.000 μB ∫|m|=6.272 μB
SCF iter  11: F=-139618.413689 eV  dr2=3.18e-4  M=0.000 μB ∫|m|=0.092 μB
SCF iter  21: F=-139618.414053 eV  dr2=1.48e-10  M=0.000 μB ∫|m|=0.000 μB
SCF converged after 21 iterations
Magnetization: 0.0000 μB (183.0000 up, 183.0000 down)
Absolute magnetization: 0.0001 μB (∫|ρ↑−ρ↓|, with the PAW one-centre terms)
E sigma→0 (E₀):  -139618.414053 eV

Our DFT code, spin-polarised r²SCAN, polymorph F3 (state F3-1), seeded moments: opposed 2 (some lines and columns)
Crystal: 45 atoms, lattice volume = 1579.200 Å³
Starting moments: Σ|m| = 45 μB on 45 of 45 sites
SCF iter   1: F=-139420.105864 eV  dr2=2.28e2  M=1.605 μB ∫|m|=14.177 μB
SCF iter   2: F=-139605.490492 eV  dr2=2.36e1  M=0.000 μB ∫|m|=5.030 μB
SCF iter  11: F=-139618.412883 eV  dr2=2.85e-4  M=0.000 μB ∫|m|=0.239 μB
SCF iter  21: F=-139618.414053 eV  dr2=6.46e-11  M=0.000 μB ∫|m|=0.000 μB
SCF converged after 21 iterations
Magnetization: 0.0000 μB (183.0000 up, 183.0000 down)
Absolute magnetization: 0.0000 μB (∫|ρ↑−ρ↓|, with the PAW one-centre terms)
E sigma→0 (E₀):  -139618.414053 eV

Our DFT code, spin-polarised r²SCAN, polymorph F2 (state F2-1), seeded moments: parallel (some lines and columns)
Crystal: 45 atoms, lattice volume = 1563.271 Å³
Starting moments: Σ|m| = 45 μB on 45 of 45 sites
SCF iter   1: F=-139362.826579 eV  dr2=2.87e2  M=10.593 μB ∫|m|=11.973 μB
SCF iter   2: F=-139605.157560 eV  dr2=2.53e1  M=0.000 μB ∫|m|=2.561 μB
SCF iter  10: F=-139618.494477 eV  dr2=5.05e-4  M=0.000 μB ∫|m|=0.057 μB
SCF iter  19: F=-139618.494826 eV  dr2=2.33e-10  M=0.000 μB ∫|m|=0.000 μB
SCF converged after 19 iterations
Magnetization: 0.0000 μB (183.0000 up, 183.0000 down)
Absolute magnetization: 0.0000 μB (∫|ρ↑−ρ↓|, with the PAW one-centre terms)
E sigma→0 (E₀):  -139618.494826 eV

Our DFT code, spin-polarised r²SCAN, polymorph F2 (state F2-1), seeded moments: opposed 1 (some lines and columns)
Crystal: 45 atoms, lattice volume = 1563.271 Å³
Starting moments: Σ|m| = 45 μB on 45 of 45 sites
SCF iter   1: F=-139472.417466 eV  dr2=1.74e2  M=-0.174 μB ∫|m|=13.480 μB
SCF iter   2: F=-139594.880152 eV  dr2=3.59e1  M=0.000 μB ∫|m|=5.373 μB
SCF iter  10: F=-139618.490502 eV  dr2=7.54e-4  M=0.000 μB ∫|m|=0.491 μB
SCF iter  19: F=-139618.494827 eV  dr2=5.32e-10  M=0.000 μB ∫|m|=0.000 μB
SCF converged after 19 iterations
Magnetization: 0.0000 μB (183.0000 up, 183.0000 down)
Absolute magnetization: 0.0001 μB (∫|ρ↑−ρ↓|, with the PAW one-centre terms)
E sigma→0 (E₀):  -139618.494827 eV

Our DFT code, spin-polarised r²SCAN, polymorph F2 (state F2-1), seeded moments: opposed 2 (some lines and columns)
Crystal: 45 atoms, lattice volume = 1563.271 Å³
Starting moments: Σ|m| = 45 μB on 45 of 45 sites
SCF iter   1: F=-139461.219898 eV  dr2=1.85e2  M=-0.005 μB ∫|m|=12.817 μB
SCF iter   2: F=-139592.359474 eV  dr2=3.94e1  M=0.000 μB ∫|m|=4.555 μB
SCF iter  11: F=-139618.493210 eV  dr2=2.38e-4  M=0.000 μB ∫|m|=0.307 μB
SCF iter  21: F=-139618.494827 eV  dr2=6.43e-11  M=0.000 μB ∫|m|=0.000 μB
SCF converged after 21 iterations
Magnetization: 0.0000 μB (183.0000 up, 183.0000 down)
Absolute magnetization: 0.0000 μB (∫|ρ↑−ρ↓|, with the PAW one-centre terms)
E sigma→0 (E₀):  -139618.494827 eV

Our DFT code, spin-polarised r²SCAN, polymorph S271 (state S270), seeded moments: parallel (some lines and columns)
Crystal: 45 atoms, lattice volume = 1568.158 Å³
Starting moments: Σ|m| = 45 μB on 45 of 45 sites
SCF iter   1: F=-138985.618091 eV  dr2=6.80e2  M=23.072 μB ∫|m|=23.758 μB
SCF iter   2: F=-139589.454843 eV  dr2=4.79e1  M=0.000 μB ∫|m|=2.965 μB
SCF iter  11: F=-139618.255463 eV  dr2=1.96e-4  M=0.000 μB ∫|m|=0.038 μB
SCF iter  20: F=-139618.255530 eV  dr2=5.02e-11  M=0.000 μB ∫|m|=0.000 μB
SCF converged after 20 iterations
Magnetization: 0.0000 μB (183.0000 up, 183.0000 down)
Absolute magnetization: 0.0001 μB (∫|ρ↑−ρ↓|, with the PAW one-centre terms)
E sigma→0 (E₀):  -139618.255530 eV

Our DFT code, spin-polarised r²SCAN, polymorph S271 (state S270), seeded moments: opposed 1 (some lines and columns)
Crystal: 45 atoms, lattice volume = 1568.158 Å³
Starting moments: Σ|m| = 45 μB on 45 of 45 sites
SCF iter   1: F=-139134.060233 eV  dr2=5.28e2  M=6.500 μB ∫|m|=22.251 μB
SCF iter   2: F=-139596.286189 eV  dr2=3.78e1  M=0.000 μB ∫|m|=5.526 μB
SCF iter  10: F=-139618.253745 eV  dr2=5.66e-4  M=0.000 μB ∫|m|=0.313 μB
SCF iter  19: F=-139618.255530 eV  dr2=1.05e-9  M=0.000 μB ∫|m|=0.000 μB
SCF converged after 19 iterations
Magnetization: 0.0000 μB (183.0000 up, 183.0000 down)
Absolute magnetization: 0.0001 μB (∫|ρ↑−ρ↓|, with the PAW one-centre terms)
E sigma→0 (E₀):  -139618.255530 eV

Our DFT code, spin-polarised r²SCAN, polymorph S271 (state S270), seeded moments: opposed 2 (some lines and columns)
Crystal: 45 atoms, lattice volume = 1568.158 Å³
Starting moments: Σ|m| = 45 μB on 45 of 45 sites
SCF iter   1: F=-139055.016846 eV  dr2=6.09e2  M=2.434 μB ∫|m|=22.213 μB
SCF iter   2: F=-139592.912538 eV  dr2=4.28e1  M=0.000 μB ∫|m|=4.567 μB
SCF iter  11: F=-139618.254968 eV  dr2=1.74e-4  M=0.000 μB ∫|m|=0.169 μB
SCF iter  20: F=-139618.255530 eV  dr2=2.95e-10  M=0.000 μB ∫|m|=0.000 μB
SCF converged after 20 iterations
Magnetization: 0.0000 μB (183.0000 up, 183.0000 down)
Absolute magnetization: 0.0001 μB (∫|ρ↑−ρ↓|, with the PAW one-centre terms)
E sigma→0 (E₀):  -139618.255530 eV

Our DFT code, spin-polarised r²SCAN, polymorph S276 (state S272), seeded moments: parallel (some lines and columns)
Crystal: 45 atoms, lattice volume = 1575.223 Å³
Starting moments: Σ|m| = 45 μB on 45 of 45 sites
SCF iter   1: F=-139315.612448 eV  dr2=3.37e2  M=12.264 μB ∫|m|=13.576 μB
SCF iter   2: F=-139602.691965 eV  dr2=2.90e1  M=0.000 μB ∫|m|=2.623 μB
SCF iter  10: F=-139618.297324 eV  dr2=1.39e-3  M=0.000 μB ∫|m|=0.067 μB
SCF iter  19: F=-139618.297315 eV  dr2=1.12e-9  M=0.000 μB ∫|m|=0.000 μB
SCF converged after 19 iterations
Magnetization: 0.0000 μB (183.0000 up, 183.0000 down)
Absolute magnetization: 0.0001 μB (∫|ρ↑−ρ↓|, with the PAW one-centre terms)
E sigma→0 (E₀):  -139618.297315 eV

Our DFT code, spin-polarised r²SCAN, polymorph S276 (state S272), seeded moments: opposed 1 (some lines and columns)
Crystal: 45 atoms, lattice volume = 1575.223 Å³
Starting moments: Σ|m| = 45 μB on 45 of 45 sites
SCF iter   1: F=-139445.479140 eV  dr2=2.02e2  M=-0.406 μB ∫|m|=14.203 μB
SCF iter   2: F=-139605.081926 eV  dr2=2.39e1  M=0.000 μB ∫|m|=5.689 μB
SCF iter  11: F=-139618.295980 eV  dr2=2.26e-4  M=0.000 μB ∫|m|=0.279 μB
SCF iter  21: F=-139618.297315 eV  dr2=7.42e-11  M=0.000 μB ∫|m|=0.000 μB
SCF converged after 21 iterations
Magnetization: 0.0000 μB (183.0000 up, 183.0000 down)
Absolute magnetization: 0.0000 μB (∫|ρ↑−ρ↓|, with the PAW one-centre terms)
E sigma→0 (E₀):  -139618.297315 eV

Our DFT code, spin-polarised r²SCAN, polymorph S276 (state S272), seeded moments: opposed 2 (some lines and columns)
Crystal: 45 atoms, lattice volume = 1575.223 Å³
Starting moments: Σ|m| = 45 μB on 45 of 45 sites
SCF iter   1: F=-139418.029925 eV  dr2=2.31e2  M=-0.239 μB ∫|m|=13.855 μB
SCF iter   2: F=-139605.643740 eV  dr2=2.37e1  M=0.000 μB ∫|m|=4.943 μB
SCF iter  11: F=-139618.296497 eV  dr2=2.11e-4  M=0.000 μB ∫|m|=0.203 μB
SCF iter  21: F=-139618.297315 eV  dr2=5.76e-11  M=0.000 μB ∫|m|=0.000 μB
SCF converged after 21 iterations
Magnetization: 0.0000 μB (183.0000 up, 183.0000 down)
Absolute magnetization: 0.0000 μB (∫|ρ↑−ρ↓|, with the PAW one-centre terms)
E sigma→0 (E₀):  -139618.297315 eV

Our DFT code, spin-polarised r²SCAN, polymorph S277, seeded moments: parallel (some lines and columns)
Crystal: 45 atoms, lattice volume = 1576.354 Å³
Starting moments: Σ|m| = 45 μB on 45 of 45 sites
SCF iter   1: F=-139299.597376 eV  dr2=3.54e2  M=12.074 μB ∫|m|=13.497 μB
SCF iter   2: F=-139601.562378 eV  dr2=3.05e1  M=0.000 μB ∫|m|=2.616 μB
SCF iter  11: F=-139618.285578 eV  dr2=4.13e-4  M=0.000 μB ∫|m|=0.031 μB
SCF iter  20: F=-139618.285690 eV  dr2=2.24e-10  M=0.000 μB ∫|m|=0.000 μB
SCF converged after 20 iterations
Magnetization: 0.0000 μB (183.0000 up, 183.0000 down)
Absolute magnetization: 0.0001 μB (∫|ρ↑−ρ↓|, with the PAW one-centre terms)
E sigma→0 (E₀):  -139618.285690 eV

Our DFT code, spin-polarised r²SCAN, polymorph S277, seeded moments: opposed 1 (some lines and columns)
Crystal: 45 atoms, lattice volume = 1576.354 Å³
Starting moments: Σ|m| = 45 μB on 45 of 45 sites
SCF iter   1: F=-139426.699110 eV  dr2=2.22e2  M=0.536 μB ∫|m|=14.653 μB
SCF iter   2: F=-139608.574694 eV  dr2=1.99e1  M=0.000 μB ∫|m|=5.882 μB
SCF iter  11: F=-139618.285165 eV  dr2=2.37e-4  M=0.000 μB ∫|m|=0.162 μB
SCF iter  20: F=-139618.285690 eV  dr2=2.32e-10  M=0.000 μB ∫|m|=0.000 μB
SCF converged after 20 iterations
Magnetization: 0.0000 μB (183.0000 up, 183.0000 down)
Absolute magnetization: 0.0001 μB (∫|ρ↑−ρ↓|, with the PAW one-centre terms)
E sigma→0 (E₀):  -139618.285690 eV

Our DFT code, spin-polarised r²SCAN, polymorph S277, seeded moments: opposed 2 (some lines and columns)
Crystal: 45 atoms, lattice volume = 1576.354 Å³
Starting moments: Σ|m| = 45 μB on 45 of 45 sites
SCF iter   1: F=-139383.122012 eV  dr2=2.67e2  M=2.051 μB ∫|m|=15.000 μB
SCF iter   2: F=-139606.312947 eV  dr2=2.33e1  M=0.000 μB ∫|m|=4.843 μB
SCF iter  11: F=-139618.285228 eV  dr2=2.69e-4  M=0.000 μB ∫|m|=0.151 μB
SCF iter  20: F=-139618.285690 eV  dr2=7.90e-10  M=0.000 μB ∫|m|=0.000 μB
SCF converged after 20 iterations
Magnetization: 0.0000 μB (183.0000 up, 183.0000 down)
Absolute magnetization: 0.0001 μB (∫|ρ↑−ρ↓|, with the PAW one-centre terms)
E sigma→0 (E₀):  -139618.285690 eV

Our DFT code, spin-polarised r²SCAN, polymorph S291, seeded moments: parallel (some lines and columns)
Crystal: 45 atoms, lattice volume = 1568.389 Å³
Starting moments: Σ|m| = 45 μB on 45 of 45 sites
SCF iter   1: F=-139312.143361 eV  dr2=3.41e2  M=12.176 μB ∫|m|=13.436 μB
SCF iter   2: F=-139601.650346 eV  dr2=3.03e1  M=0.000 μB ∫|m|=2.615 μB
SCF iter  10: F=-139618.159527 eV  dr2=1.36e-3  M=0.000 μB ∫|m|=0.067 μB
SCF iter  19: F=-139618.160007 eV  dr2=6.57e-10  M=0.000 μB ∫|m|=0.000 μB
SCF converged after 19 iterations
Magnetization: 0.0000 μB (183.0000 up, 183.0000 down)
Absolute magnetization: 0.0001 μB (∫|ρ↑−ρ↓|, with the PAW one-centre terms)
E sigma→0 (E₀):  -139618.160007 eV

Our DFT code, spin-polarised r²SCAN, polymorph S291, seeded moments: opposed 1 (some lines and columns)
Crystal: 45 atoms, lattice volume = 1568.389 Å³
Starting moments: Σ|m| = 45 μB on 45 of 45 sites
SCF iter   1: F=-139401.821987 eV  dr2=2.47e2  M=0.922 μB ∫|m|=15.836 μB
SCF iter   2: F=-139607.126013 eV  dr2=2.20e1  M=0.000 μB ∫|m|=5.677 μB
SCF iter  11: F=-139618.159311 eV  dr2=3.77e-4  M=0.000 μB ∫|m|=0.176 μB
SCF iter  21: F=-139618.160007 eV  dr2=3.76e-10  M=0.000 μB ∫|m|=0.000 μB
SCF converged after 21 iterations
Magnetization: 0.0000 μB (183.0000 up, 183.0000 down)
Absolute magnetization: 0.0001 μB (∫|ρ↑−ρ↓|, with the PAW one-centre terms)
E sigma→0 (E₀):  -139618.160007 eV

Our DFT code, spin-polarised r²SCAN, polymorph S291, seeded moments: opposed 2 (some lines and columns)
Crystal: 45 atoms, lattice volume = 1568.389 Å³
Starting moments: Σ|m| = 45 μB on 45 of 45 sites
SCF iter   1: F=-139382.795743 eV  dr2=2.67e2  M=-0.116 μB ∫|m|=15.809 μB
SCF iter   2: F=-139605.733005 eV  dr2=2.40e1  M=0.000 μB ∫|m|=5.273 μB
SCF iter  11: F=-139618.159626 eV  dr2=2.00e-4  M=0.000 μB ∫|m|=0.134 μB
SCF iter  20: F=-139618.160007 eV  dr2=3.76e-10  M=0.000 μB ∫|m|=0.000 μB
SCF converged after 20 iterations
Magnetization: 0.0000 μB (183.0000 up, 183.0000 down)
Absolute magnetization: 0.0001 μB (∫|ρ↑−ρ↓|, with the PAW one-centre terms)
E sigma→0 (E₀):  -139618.160007 eV

Our DFT code, spin-polarised r²SCAN, polymorph S292, seeded moments: parallel (some lines and columns)
Crystal: 45 atoms, lattice volume = 1633.040 Å³
Starting moments: Σ|m| = 45 μB on 45 of 45 sites
SCF iter   1: F=-139347.559249 eV  dr2=3.03e2  M=9.761 μB ∫|m|=11.410 μB
SCF iter   2: F=-139604.180815 eV  dr2=2.65e1  M=0.000 μB ∫|m|=2.545 μB
SCF iter  11: F=-139618.430152 eV  dr2=2.63e-4  M=0.000 μB ∫|m|=0.037 μB
SCF iter  21: F=-139618.430254 eV  dr2=3.87e-10  M=0.000 μB ∫|m|=0.000 μB
SCF converged after 21 iterations
Magnetization: 0.0000 μB (183.0000 up, 183.0000 down)
Absolute magnetization: 0.0001 μB (∫|ρ↑−ρ↓|, with the PAW one-centre terms)
E sigma→0 (E₀):  -139618.430254 eV

Our DFT code, spin-polarised r²SCAN, polymorph S292, seeded moments: opposed 1 (some lines and columns)
Crystal: 45 atoms, lattice volume = 1633.040 Å³
Starting moments: Σ|m| = 45 μB on 45 of 45 sites
SCF iter   1: F=-139428.962120 eV  dr2=2.19e2  M=0.000 μB ∫|m|=14.982 μB
SCF iter   2: F=-139608.245977 eV  dr2=2.00e1  M=0.000 μB ∫|m|=6.123 μB
SCF iter  10: F=-139618.429127 eV  dr2=3.76e-4  M=0.000 μB ∫|m|=0.234 μB
SCF iter  19: F=-139618.430254 eV  dr2=5.57e-9  M=0.000 μB ∫|m|=0.000 μB
SCF converged after 19 iterations
Magnetization: 0.0000 μB (183.0000 up, 183.0000 down)
Absolute magnetization: 0.0001 μB (∫|ρ↑−ρ↓|, with the PAW one-centre terms)
E sigma→0 (E₀):  -139618.430254 eV

Our DFT code, spin-polarised r²SCAN, polymorph S292, seeded moments: opposed 2 (some lines and columns)
Crystal: 45 atoms, lattice volume = 1633.040 Å³
Starting moments: Σ|m| = 45 μB on 45 of 45 sites
SCF iter   1: F=-139411.405746 eV  dr2=2.37e2  M=1.619 μB ∫|m|=14.449 μB
SCF iter   2: F=-139606.807038 eV  dr2=2.21e1  M=0.000 μB ∫|m|=4.954 μB
SCF iter  11: F=-139618.429884 eV  dr2=1.77e-4  M=0.000 μB ∫|m|=0.139 μB
SCF iter  20: F=-139618.430254 eV  dr2=2.12e-9  M=0.000 μB ∫|m|=0.000 μB
SCF converged after 20 iterations
Magnetization: 0.0000 μB (183.0000 up, 183.0000 down)
Absolute magnetization: 0.0001 μB (∫|ρ↑−ρ↓|, with the PAW one-centre terms)
E sigma→0 (E₀):  -139618.430254 eV

Our DFT code, spin-polarised r²SCAN, polymorph S293, seeded moments: parallel (some lines and columns)
Crystal: 45 atoms, lattice volume = 1595.769 Å³
Starting moments: Σ|m| = 45 μB on 45 of 45 sites
SCF iter   1: F=-139232.446971 eV  dr2=4.25e2  M=14.428 μB ∫|m|=15.658 μB
SCF iter   2: F=-139599.685830 eV  dr2=3.31e1  M=0.000 μB ∫|m|=2.704 μB
SCF iter  10: F=-139618.305082 eV  dr2=1.02e-3  M=0.000 μB ∫|m|=0.085 μB
SCF iter  19: F=-139618.305658 eV  dr2=3.33e-10  M=0.000 μB ∫|m|=0.000 μB
SCF converged after 19 iterations
Magnetization: 0.0000 μB (183.0000 up, 183.0000 down)
Absolute magnetization: 0.0001 μB (∫|ρ↑−ρ↓|, with the PAW one-centre terms)
E sigma→0 (E₀):  -139618.305658 eV

Our DFT code, spin-polarised r²SCAN, polymorph S293, seeded moments: opposed 1 (some lines and columns)
Crystal: 45 atoms, lattice volume = 1595.769 Å³
Starting moments: Σ|m| = 45 μB on 45 of 45 sites
SCF iter   1: F=-139283.285202 eV  dr2=3.72e2  M=0.165 μB ∫|m|=18.464 μB
SCF iter   2: F=-139597.051120 eV  dr2=3.56e1  M=0.000 μB ∫|m|=5.226 μB
SCF iter  11: F=-139618.304948 eV  dr2=1.88e-4  M=0.000 μB ∫|m|=0.197 μB
SCF iter  21: F=-139618.305658 eV  dr2=1.47e-10  M=0.000 μB ∫|m|=0.000 μB
SCF converged after 21 iterations
Magnetization: 0.0000 μB (183.0000 up, 183.0000 down)
Absolute magnetization: 0.0001 μB (∫|ρ↑−ρ↓|, with the PAW one-centre terms)
E sigma→0 (E₀):  -139618.305658 eV

Our DFT code, spin-polarised r²SCAN, polymorph S293, seeded moments: opposed 2 (some lines and columns)
Crystal: 45 atoms, lattice volume = 1595.769 Å³
Starting moments: Σ|m| = 45 μB on 45 of 45 sites
SCF iter   1: F=-139305.248819 eV  dr2=3.49e2  M=-1.001 μB ∫|m|=17.654 μB
SCF iter   2: F=-139603.155350 eV  dr2=2.77e1  M=0.000 μB ∫|m|=5.200 μB
SCF iter  11: F=-139618.305230 eV  dr2=1.48e-4  M=0.000 μB ∫|m|=0.152 μB
SCF iter  20: F=-139618.305658 eV  dr2=3.48e-10  M=0.000 μB ∫|m|=0.000 μB
SCF converged after 20 iterations
Magnetization: 0.0000 μB (183.0000 up, 183.0000 down)
Absolute magnetization: 0.0001 μB (∫|ρ↑−ρ↓|, with the PAW one-centre terms)
E sigma→0 (E₀):  -139618.305658 eV

Our DFT code, spin-polarised r²SCAN, polymorph S294 (state S290), seeded moments: parallel (some lines and columns)
Crystal: 45 atoms, lattice volume = 1559.500 Å³
Starting moments: Σ|m| = 45 μB on 45 of 45 sites
SCF iter   1: F=-139311.935431 eV  dr2=3.41e2  M=12.966 μB ∫|m|=14.150 μB
SCF iter   2: F=-139601.826207 eV  dr2=3.01e1  M=0.000 μB ∫|m|=2.636 μB
SCF iter  10: F=-139618.143893 eV  dr2=1.35e-3  M=0.000 μB ∫|m|=0.069 μB
SCF iter  19: F=-139618.142340 eV  dr2=7.23e-10  M=0.000 μB ∫|m|=0.000 μB
SCF converged after 19 iterations
Magnetization: 0.0000 μB (183.0000 up, 183.0000 down)
Absolute magnetization: 0.0001 μB (∫|ρ↑−ρ↓|, with the PAW one-centre terms)
E sigma→0 (E₀):  -139618.142340 eV

Our DFT code, spin-polarised r²SCAN, polymorph S294 (state S290), seeded moments: opposed 1 (some lines and columns)
Crystal: 45 atoms, lattice volume = 1559.500 Å³
Starting moments: Σ|m| = 45 μB on 45 of 45 sites
SCF iter   1: F=-139441.763021 eV  dr2=2.06e2  M=-1.749 μB ∫|m|=14.526 μB
SCF iter   2: F=-139608.898082 eV  dr2=1.92e1  M=0.000 μB ∫|m|=6.264 μB
SCF iter  10: F=-139618.143098 eV  dr2=6.63e-4  M=0.000 μB ∫|m|=0.204 μB
SCF iter  19: F=-139618.142340 eV  dr2=1.36e-9  M=0.000 μB ∫|m|=0.000 μB
SCF converged after 19 iterations
Magnetization: 0.0000 μB (183.0000 up, 183.0000 down)
Absolute magnetization: 0.0001 μB (∫|ρ↑−ρ↓|, with the PAW one-centre terms)
E sigma→0 (E₀):  -139618.142340 eV

Our DFT code, spin-polarised r²SCAN, polymorph S294 (state S290), seeded moments: opposed 2 (some lines and columns)
Crystal: 45 atoms, lattice volume = 1559.500 Å³
Starting moments: Σ|m| = 45 μB on 45 of 45 sites
SCF iter   1: F=-139407.528051 eV  dr2=2.41e2  M=1.238 μB ∫|m|=14.075 μB
SCF iter   2: F=-139607.286658 eV  dr2=2.18e1  M=0.000 μB ∫|m|=4.749 μB
SCF iter  10: F=-139618.143269 eV  dr2=7.83e-4  M=0.000 μB ∫|m|=0.176 μB
SCF iter  19: F=-139618.142340 eV  dr2=2.36e-9  M=0.000 μB ∫|m|=0.000 μB
SCF converged after 19 iterations
Magnetization: 0.0000 μB (183.0000 up, 183.0000 down)
Absolute magnetization: 0.0001 μB (∫|ρ↑−ρ↓|, with the PAW one-centre terms)
E sigma→0 (E₀):  -139618.142340 eV
